# Thermoelectric transport: Ce2CuSi3S9F, polymorph S76

The nominal charges in Ce2CuSi3S9F are Ce +3, Cu +1, Si +4, S -2 and F -1.

Conditions
Spin–orbit coupling is left out, though it's strong in the open f shell of Ce. So the moments are of spin alone, and wherever f states carry the current these values may be off by far more than their error bars.
These Seebeck coefficients rest on the bands of one run, in whichever filling of the open shells it settled, so they're less sure than their bars.

Seebeck coefficient from the bands alone at 300 K, by net doping, for S76 with a gap of 2.13 eV, in μV/K (VASP, r²SCAN+U without spin–orbit coupling; BoltzTraP2; ± is the largest change with a tenth of the k-points left out)
| State | Carriers | 10¹⁸ per cm³ | 10¹⁹ | 10²⁰ | 10¹⁹, with the rate following the density of states |
| --- | --- | --- | --- | --- | --- |
| S76 | holes (too heavy for band transport) | +732 | +533 ± 1 | +335 | +527 |
| S76 | electrons | −598 | −401 ± 1 | −215 | −308 |

Spins
U − J is 6.3 eV on Ce f, as fixed by linear response in this compound. The moments were started parallel, as in the lowest of the calculated orders that fit this cell, and the cell ended with 2.0 μB. That state is kept at every temperature. That parts the two spins' edges by 0 meV for holes and 82 meV for electrons. Once heat disorders the moments both spins would count alike, which can double a band's effective density of states and add up to (k/e) ln 2 to the size of its Seebeck coefficient.

No power factor or zT
Neither is given for holes and electrons, since their scattering wasn't calculated.
